# Searches of neighbouring compositions: Ca3Sc2Cr2S3F18

DFT here is VASP in r²SCAN+rVV10. “The potential” is a learned interatomic potential.

CaCrF5, as DFT relaxed it:
P4/mmm; a 6.582, b 6.582, c 3.851, α 90.0, β 90.0, γ 90.0
Ca 2e 0.000 0.500 0.500
Cr 1a 0.000 0.000 0.000
Cr 1d 0.500 0.500 0.500
F 1b 0.000 0.000 0.500
F 4l 0.708 0.000 0.000
F 4k 0.298 0.298 0.500
F 1c 0.500 0.500 0.000
Ca has 8 F at 2.36–2.37 Å; Cr has 6 F at 1.88–1.93 Å.

The relaxation of CaCrF5 on the coarser k-mesh, printed by the script:
step   energy/eV  volume/Å³  force/(eV/Å)  pressure/GPa  cycles
   1  -135.20883    167.488        0.2137         0.325      17
   2  -135.21829    166.831         0.014         0.055      13

VASP's OSZICAR for CaCrF5, on the final 6×4×4 k-mesh:
       N       E                     dE             d eps       ncg     rms          rms(c)
DAV:   1     0.314812987131E+04    0.31481E+04   -0.57175E+04  8472   0.209E+03
DAV:   2     0.455603014189E+03   -0.26925E+04   -0.25824E+04 10728   0.113E+03
DAV:   3    -0.129199745965E+03   -0.58480E+03   -0.54668E+03 14768   0.534E+02
DAV:   4    -0.195929128992E+03   -0.66729E+02   -0.65156E+02 15360   0.229E+02
DAV:   5    -0.200183366940E+03   -0.42542E+01   -0.41533E+01 15352   0.601E+01
DAV:   6    -0.200632506285E+03   -0.44914E+00   -0.43721E+00 15320   0.192E+01    0.322E+01
DAV:   7    -0.139293520488E+03    0.61339E+02   -0.34717E+01 12504   0.718E+01    0.191E+01
DAV:   8    -0.134921397548E+03    0.43721E+01   -0.23177E+01 14632   0.541E+01    0.144E+01
DAV:   9    -0.135151914928E+03   -0.23052E+00   -0.17080E+00 14144   0.118E+01    0.126E+01
DAV:  10    -0.135155367961E+03   -0.34530E-02   -0.10531E+00 12432   0.129E+01    0.333E+00
DAV:  11    -0.135219037227E+03   -0.63669E-01   -0.23817E-01 15088   0.464E+00    0.148E+00
DAV:  12    -0.135217510535E+03    0.15267E-02   -0.43962E-02 14288   0.314E+00    0.481E-01
DAV:  13    -0.135218412725E+03   -0.90219E-03   -0.68760E-03 14048   0.130E+00    0.260E-01
DAV:  14    -0.135218559509E+03   -0.14678E-03   -0.18357E-03 13080   0.448E-01    0.113E-01
DAV:  15    -0.135218660999E+03   -0.10149E-03   -0.53449E-04 15104   0.276E-01    0.703E-02
DAV:  16    -0.135218681894E+03   -0.20896E-04   -0.12034E-04 13680   0.117E-01    0.424E-02
DAV:  17    -0.135218680608E+03    0.12857E-05   -0.49450E-06  6856   0.481E-02
   1 F= -.13521868E+03 E0= -.13521868E+03  d E =-.791763E-16  mag=     6.0000

Ca2ScF7, as DFT relaxed it:
P-1; a 5.168, b 5.571, c 17.025, α 97.1, β 90.4, γ 90.5
Ca 2i 0.510 0.158 0.750
Ca 2i 0.999 0.659 0.752
Ca 2i 0.517 0.796 0.907
Ca 2i 0.987 0.176 0.596
Sc 2i 0.540 0.673 0.590
Sc 2i 0.974 0.298 0.913
F 2i 0.793 0.895 0.670
F 2i 0.828 0.992 0.837
F 2i 0.741 0.118 0.983
F 2i 0.807 0.834 0.523
F 2i 0.708 0.449 0.838
F 2i 0.686 0.436 0.667
F 2i 0.100 0.263 0.735
F 2i 0.410 0.776 0.765
F 2i 0.304 0.133 0.878
F 2i 0.363 0.994 0.618
F 2i 0.794 0.601 0.986
F 2i 0.665 0.356 0.519
F 2i 0.195 0.542 0.623
F 2i 0.157 0.584 0.874
Ca has 8 F at 2.22–2.49 Å; Sc has 7 F at 2.01–2.18 Å.

The relaxation of Ca2ScF7 on the coarser k-mesh, printed by the script:
step   energy/eV  volume/Å³  force/(eV/Å)  pressure/GPa  cycles
   1  -398.23908    490.422        0.0844        -0.439      10
   2  -398.25379    486.385        0.0101        -0.116      12

VASP's OSZICAR for Ca2ScF7, on the final 5×4×2 k-mesh:
       N       E                     dE             d eps       ncg     rms          rms(c)
DAV:   1    -0.398360211318E+03   -0.39836E+03   -0.70403E+00 14456   0.176E+01    0.244E+00
DAV:   2    -0.398259623643E+03    0.10059E+00   -0.79999E-01 15352   0.736E+00    0.156E+00
DAV:   3    -0.398255517265E+03    0.41064E-02   -0.97145E-02 17432   0.179E+00    0.153E+00
DAV:   4    -0.398259206062E+03   -0.36888E-02   -0.23427E-02 16688   0.124E+00    0.456E-01
DAV:   5    -0.398254334422E+03    0.48716E-02   -0.13179E-02 16408   0.766E-01    0.265E-01
DAV:   6    -0.398254427898E+03   -0.93475E-04   -0.36485E-03 16984   0.388E-01    0.829E-02
DAV:   7    -0.398254426202E+03    0.16956E-05   -0.24378E-04 16136   0.107E-01    0.700E-02
DAV:   8    -0.398254430038E+03   -0.38360E-05   -0.26916E-05  7616   0.494E-02
   1 F= -.39825443E+03 E0= -.39825443E+03  d E =-.709196E-16

CaScCrF8, as DFT relaxed it:
Cmcm; a 6.859, b 10.949, c 7.120, α 90.0, β 90.0, γ 90.0
Ca 4c 0.500 0.558 0.750
Sc 4c 0.500 0.761 0.250
Cr 4c 0.500 0.874 0.750
F 8g 0.692 0.993 0.750
F 8f 0.500 0.862 0.016
F 8g 0.697 0.742 0.750
F 8f 0.500 0.621 0.435
Ca has 8 F at 2.23–2.43 Å; Sc has 6 F at 2.00–2.08 Å; Cr has 6 F at 1.85–1.98 Å.

The relaxation of CaScCrF8 on the coarser k-mesh, printed by the script:
step   energy/eV  volume/Å³  force/(eV/Å)  pressure/GPa  cycles
   1  -213.45531    268.391        0.1174         0.024      19
   2  -213.46045    267.392        0.0146         0.081      11

VASP's OSZICAR for CaScCrF8, on the final 4×4×3 k-mesh:
       N       E                     dE             d eps       ncg     rms          rms(c)
DAV:   1     0.517568162081E+04    0.51757E+04   -0.86917E+04  7176   0.209E+03
DAV:   2     0.905465418894E+03   -0.42702E+04   -0.40990E+04  9268   0.121E+03
DAV:   3    -0.135151819934E+03   -0.10406E+04   -0.97423E+03 12734   0.618E+02
DAV:   4    -0.298861994564E+03   -0.16371E+03   -0.15911E+03 13216   0.314E+02
DAV:   5    -0.316676010773E+03   -0.17814E+02   -0.17527E+02 13192   0.108E+02
DAV:   6    -0.319467746895E+03   -0.27917E+01   -0.27507E+01 13216   0.441E+01    0.359E+01
DAV:   7    -0.222750788441E+03    0.96717E+02   -0.43550E+01 11112   0.681E+01    0.230E+01
DAV:   8    -0.212707317383E+03    0.10043E+02   -0.46796E+01 12640   0.600E+01    0.155E+01
DAV:   9    -0.213312319785E+03   -0.60500E+00   -0.77345E+00 12624   0.194E+01    0.134E+01
DAV:  10    -0.213336836866E+03   -0.24517E-01   -0.24171E+00 12672   0.140E+01    0.538E+00
DAV:  11    -0.213463501996E+03   -0.12667E+00   -0.65823E-01 12032   0.746E+00    0.192E+00
DAV:  12    -0.213463439361E+03    0.62635E-04   -0.10961E-01 12720   0.387E+00    0.643E-01
DAV:  13    -0.213465808060E+03   -0.23687E-02   -0.25937E-02 12304   0.160E+00    0.486E-01
DAV:  14    -0.213463652819E+03    0.21552E-02   -0.12482E-02 12512   0.119E+00    0.159E-01
DAV:  15    -0.213464047119E+03   -0.39430E-03   -0.14935E-03 12072   0.508E-01    0.119E-01
DAV:  16    -0.213464028768E+03    0.18350E-04   -0.69129E-04 12200   0.272E-01    0.483E-02
DAV:  17    -0.213464040820E+03   -0.12052E-04   -0.19636E-04 12840   0.126E-01    0.307E-02
DAV:  18    -0.213464034981E+03    0.58390E-05   -0.30041E-05  7240   0.651E-02
   1 F= -.21346403E+03 E0= -.21346403E+03  d E =-.725214E-75  mag=     6.0000

Ca2ScCrF10, as DFT relaxed it:
P4/mmm; a 6.665, b 6.665, c 3.928, α 90.0, β 90.0, γ 90.0
Ca 2f 0.500 0.000 0.000
Sc 1b 0.000 0.000 0.500
Cr 1c 0.500 0.500 0.000
F 4j 0.700 0.300 0.000
F 4m 0.000 0.303 0.500
F 1d 0.500 0.500 0.500
F 1a 0.000 0.000 0.000
Ca has 8 F at 2.36–2.40 Å; Sc has 6 F at 1.96–2.02 Å; Cr has 6 F at 1.88–1.96 Å.

The relaxation of Ca2ScCrF10 on the coarser k-mesh, printed by the script:
step   energy/eV  volume/Å³  force/(eV/Å)  pressure/GPa  cycles
   1  -136.80964    175.477        0.1932         0.004      21
   2  -136.81688    174.469         0.015        -0.014      13

VASP's OSZICAR for Ca2ScCrF10, on the final 6×4×4 k-mesh:
       N       E                     dE             d eps       ncg     rms          rms(c)
DAV:   1     0.292249144593E+04    0.29225E+04   -0.55419E+04  8176   0.190E+03
DAV:   2     0.392747946891E+03   -0.25297E+04   -0.23955E+04 11288   0.108E+03
DAV:   3    -0.149252511896E+03   -0.54200E+03   -0.51221E+03 15104   0.500E+02
DAV:   4    -0.199852476729E+03   -0.50600E+02   -0.49655E+02 15360   0.193E+02
DAV:   5    -0.202883074009E+03   -0.30306E+01   -0.29668E+01 15008   0.449E+01
DAV:   6    -0.203203200095E+03   -0.32013E+00   -0.31286E+00 15104   0.142E+01    0.297E+01
DAV:   7    -0.141922771078E+03    0.61280E+02   -0.27083E+01 12248   0.547E+01    0.174E+01
DAV:   8    -0.136883455020E+03    0.50393E+01   -0.17308E+01 14872   0.401E+01    0.125E+01
DAV:   9    -0.136757740153E+03    0.12571E+00   -0.33748E+00 13584   0.133E+01    0.107E+01
DAV:  10    -0.136755212954E+03    0.25272E-02   -0.97923E-01 14752   0.138E+01    0.406E+00
DAV:  11    -0.136824793740E+03   -0.69581E-01   -0.26181E-01 13888   0.402E+00    0.135E+00
DAV:  12    -0.136816306638E+03    0.84871E-02   -0.80838E-02 13680   0.467E+00    0.643E-01
DAV:  13    -0.136818643980E+03   -0.23373E-02   -0.12213E-02 13928   0.157E+00    0.384E-01
DAV:  14    -0.136817486193E+03    0.11578E-02   -0.56804E-03 14520   0.812E-01    0.119E-01
DAV:  15    -0.136817795664E+03   -0.30947E-03   -0.74246E-04 14064   0.267E-01    0.703E-02
DAV:  16    -0.136817864437E+03   -0.68773E-04   -0.24404E-04 14264   0.202E-01    0.333E-02
DAV:  17    -0.136817875972E+03   -0.11534E-04   -0.38204E-05 12568   0.640E-02    0.203E-02
DAV:  18    -0.136817866923E+03    0.90489E-05   -0.11023E-05  8632   0.559E-02    0.968E-03
DAV:  19    -0.136817863418E+03    0.35050E-05   -0.40542E-06  6456   0.373E-02
   1 F= -.13681786E+03 E0= -.13681786E+03  d E =-.136102E-30  mag=     3.0000

CrF3, as DFT relaxed it:
R-3c; a 4.829, b 4.829, c 13.289, α 90.0, β 90.0, γ 120.0
Cr 6b 0.000 0.000 0.000
F 18e 0.025 0.333 0.083
Cr has 6 F at 1.91 Å.

The relaxation of CrF3 on the coarser k-mesh, printed by the script:
step  energy/eV  volume/Å³  force/(eV/Å)  pressure/GPa  cycles
   1  -74.87166       92.6        0.0306        -1.884      17
   2  -74.88295     90.758         0.038        -1.148      14
   3  -74.88635     89.455        0.0017         0.095      12

VASP's OSZICAR for CrF3, on the final 7×6×5 k-mesh:
       N       E                     dE             d eps       ncg     rms          rms(c)
DAV:   1     0.160756521656E+04    0.16076E+04   -0.38498E+04 26792   0.232E+03
DAV:   2     0.158687818863E+03   -0.14489E+04   -0.13729E+04 29272   0.119E+03
DAV:   3    -0.947227864367E+02   -0.25341E+03   -0.23731E+03 39776   0.500E+02
DAV:   4    -0.112937552596E+03   -0.18215E+02   -0.17693E+02 39664   0.155E+02
DAV:   5    -0.113620374778E+03   -0.68282E+00   -0.66394E+00 38816   0.279E+01
DAV:   6    -0.113670516582E+03   -0.50142E-01   -0.49382E-01 39360   0.690E+00    0.252E+01
DAV:   7    -0.772682243605E+02    0.36402E+02   -0.21874E+01 33232   0.896E+01    0.154E+01
DAV:   8    -0.747028092217E+02    0.25654E+01   -0.19877E+01 40320   0.809E+01    0.112E+01
DAV:   9    -0.748043364366E+02   -0.10153E+00   -0.75939E-01 37416   0.205E+01    0.941E+00
DAV:  10    -0.748267570404E+02   -0.22421E-01   -0.11099E+00 32536   0.142E+01    0.304E+00
DAV:  11    -0.748766979433E+02   -0.49941E-01   -0.16317E-01 35000   0.837E+00    0.136E+00
DAV:  12    -0.748848064431E+02   -0.81085E-02   -0.25023E-02 38448   0.333E+00    0.428E-01
DAV:  13    -0.748861282950E+02   -0.13219E-02   -0.33031E-03 38344   0.158E+00    0.260E-01
DAV:  14    -0.748862405221E+02   -0.11223E-03   -0.99994E-04 39248   0.972E-01    0.469E-02
DAV:  15    -0.748862645996E+02   -0.24078E-04   -0.10221E-04 38224   0.129E-01    0.460E-02
DAV:  16    -0.748862665925E+02   -0.19929E-05   -0.12610E-05 25296   0.608E-02
   1 F= -.74886267E+02 E0= -.74886267E+02  d E =-.116060E-66  mag=     6.0000

ScF3, as DFT relaxed it:
Pm-3m; a 4.020, b 4.020, c 4.020, α 90.0, β 90.0, γ 90.0
Sc 1a 0.000 0.000 0.000
F 3d 0.500 0.000 0.000
Sc has 6 F at 2.01 Å.

The relaxation of ScF3 on the coarser k-mesh, printed by the script:
step  energy/eV  volume/Å³  force/(eV/Å)  pressure/GPa  cycles
   1   -39.0897     65.407             0        -0.666       8
   2  -39.09026      64.97             0         0.003      13

VASP's OSZICAR for ScF3, on the final 6×6×6 k-mesh:
       N       E                     dE             d eps       ncg     rms          rms(c)
DAV:   1    -0.391117558429E+02   -0.39112E+02   -0.61079E-01  1632   0.141E+01    0.864E-01
DAV:   2    -0.390919111793E+02    0.19845E-01   -0.29354E-02  2064   0.333E+00    0.335E-01
DAV:   3    -0.390914328415E+02    0.47834E-03   -0.44104E-03  1808   0.729E-01    0.169E-01
DAV:   4    -0.390912915753E+02    0.14127E-03   -0.81112E-04  2288   0.373E-01    0.416E-02
DAV:   5    -0.390912138432E+02    0.77732E-04   -0.10430E-04  2256   0.118E-01    0.235E-02
DAV:   6    -0.390912141220E+02   -0.27888E-06   -0.15145E-05  2304   0.779E-02    0.347E-03
DAV:   7    -0.390912017815E+02    0.12341E-04   -0.58770E-07  1248   0.807E-03    0.146E-03
DAV:   8    -0.390911996661E+02    0.21154E-05   -0.19181E-07  1312   0.615E-03    0.175E-04
DAV:   9    -0.390911992867E+02    0.37937E-06   -0.67053E-08  1008   0.404E-03
   1 F= -.39091199E+02 E0= -.39091199E+02  d E =-.122971E-53

The lowest states of the two searches for Ca3Sc2Cr2F18, in the potential:
group  atoms  Å³/atom  meV/atom
P1        50    13.68       0.0
P21/c     50    12.49       1.5
P-1       50    12.55       3.7
P1        50    12.55       4.1
P1        50    12.54       4.4
P-1       50    12.67       4.5
P1        25    12.60       5.4
P1        50    14.46       5.7
P1        50    12.39       6.3
P1        50    12.12       7.3
P1        50    12.38      10.1
P1        50    11.96      10.6

The lowest of them:
P1; a 7.557, b 9.418, c 11.169, α 105.1, β 109.7, γ 101.7
Ca 0.731 0.549 0.903
Ca 0.355 0.196 0.340
Ca 0.794 0.580 0.528
Ca 0.276 0.603 0.973
Ca 0.878 0.189 0.377
Ca 0.324 0.610 0.557
Sc 0.822 0.268 0.695
Sc 0.497 0.304 0.090
Sc 0.285 0.269 0.694
Sc 0.025 0.306 0.091
Cr 0.267 0.918 0.799
Cr 0.706 0.731 0.262
Cr 0.769 0.916 0.804
Cr 0.204 0.734 0.263
F 0.037 0.953 0.820
F 0.605 0.233 0.249
F 0.848 0.500 0.726
F 0.465 0.456 0.449
F 0.251 0.200 0.123
F 0.669 0.237 0.497
F 0.775 0.776 0.445
F 0.431 0.728 0.218
F 0.773 0.936 0.273
F 0.747 0.057 0.706
F 0.614 0.654 0.064
F 0.118 0.742 0.638
F 0.628 0.516 0.250
F 0.275 0.789 0.899
F 0.130 0.382 0.788
F 0.562 0.278 0.706
F 0.432 0.090 0.961
F 0.901 0.358 0.910
F 0.490 0.873 0.768
F 0.038 0.231 0.247
F 0.222 0.225 0.497
F 0.005 0.449 0.487
F 0.777 0.350 0.100
F 0.412 0.505 0.730
F 0.338 0.778 0.448
F 0.962 0.719 0.283
F 0.256 0.941 0.281
F 0.269 0.408 0.051
F 0.059 0.660 0.066
F 0.671 0.734 0.648
F 0.157 0.518 0.244
F 0.794 0.789 0.906
F 0.467 0.355 0.908
F 0.263 0.058 0.702
F 0.852 0.092 0.963
F 0.973 0.165 0.589
Ca has 6 to 8 F at 2.12–2.64 Å; Sc has 7 F at 1.99–2.15 Å; Cr has 6 F at 1.83–1.96 Å.

The lowest states of the two searches for CaScF5, in the potential:
group  atoms  Å³/atom  meV/atom
P-1       14    11.88       0.0
P-1       14    11.88       0.0
P21/c     28    11.23       4.0
C2/c      14    11.20       4.4
C2/c      14    11.20       4.4
P-1       56    11.97       7.2
P-1       28    11.94       7.4
P1        28    11.87       8.4
C2        28    11.86      11.7
P-1       14    11.32      11.8
Pma2      28    12.23      12.0
P21       14    11.07      12.3

The lowest of them:
P-1; a 4.934, b 5.667, c 6.483, α 98.7, β 111.3, γ 91.1
Ca 2i 0.851 0.589 0.229
Sc 2i 0.593 0.909 0.757
F 2i 0.019 0.937 0.186
F 2i 0.781 0.309 0.423
F 2i 0.558 0.211 0.990
F 2i 0.777 0.599 0.830
F 2i 0.379 0.166 0.567
Ca has 8 F at 2.22–2.51 Å; Sc has 7 F at 1.98–2.21 Å.

The lowest of them:
C2/c; a 6.269, b 14.012, c 6.224, α 90.0, β 114.1, γ 90.0
Ca 8f 0.685 0.604 0.572
Cr 4e 0.000 0.653 0.250
F 4e 0.000 0.986 0.250
F 8f 0.455 0.848 0.431
F 4e 0.000 0.789 0.250
F 4e 0.000 0.516 0.250
F 8f 0.819 0.849 0.799
Ca has 8 F at 2.28–2.49 Å; Cr has 6 F at 1.89–1.92 Å.

The lowest states of the two searches for CaScCrF8, in the potential:
group  atoms  Å³/atom  meV/atom
Cmcm      22    12.20       0.0
P-1       22    12.14       9.6
Amm2      22    12.34      10.0
P1        22    13.75      11.0
Cc        22    11.84      12.4
Cc        22    11.83      12.4
P-1       22    11.60      12.5
P-1       22    11.60      12.5
Cmcm      22    12.40      12.8
Cm        11    12.01      12.8
Cm        11    12.01      12.8
P1        44    12.08      13.6

The lowest of them:
Cmcm; a 6.856, b 11.019, c 7.106, α 90.0, β 90.0, γ 90.0
Ca 4c 0.500 0.558 0.750
Sc 4c 0.500 0.759 0.250
Cr 4c 0.500 0.874 0.750
F 8g 0.692 0.992 0.750
F 8f 0.500 0.860 0.016
F 8g 0.697 0.742 0.750
F 8f 0.500 0.620 0.435
Ca has 8 F at 2.23–2.44 Å; Sc has 6 F at 2.00–2.08 Å; Cr has 6 F at 1.85–1.98 Å.

The lowest states of the two searches for Ca2ScCrF10, in the potential:
group   atoms  Å³/atom  meV/atom
P4/mmm     14    12.53       0.0
P-1        28    14.35       6.4
P-1        28    14.36       6.4
P-1        14    14.62       8.2
P-1        14    14.62       8.2
P-1        56    14.64       8.7
P1         28    14.65       8.8
P-1        28    14.64       9.4
P-1        28    14.65       9.4
P21        28    14.32       9.8
P21        28    14.32       9.8
P21/m      28    14.68      10.6

The lowest of them:
P4/mmm; a 6.689, b 6.689, c 3.922, α 90.0, β 90.0, γ 90.0
Ca 2f 0.500 0.000 0.000
Sc 1b 0.000 0.000 0.500
Cr 1c 0.500 0.500 0.000
F 4j 0.698 0.302 0.000
F 4m 0.000 0.302 0.500
F 1d 0.500 0.500 0.500
F 1a 0.000 0.000 0.000
Ca has 8 F at 2.37–2.41 Å; Sc has 6 F at 1.96–2.02 Å; Cr has 6 F at 1.88–1.96 Å.

The lowest states of the two searches for CaSc2F8, in the potential:
group  atoms  Å³/atom  meV/atom
Cmcm      22    13.00       0.0
P-1       22    14.54       8.3
P-1       22    14.54       8.3
P-1       22    15.13      12.5
P-1       22    15.13      12.5
P1        44    14.33      13.3
P-1       22    12.45      14.3
P-1       22    12.46      14.3
P1        44    14.36      14.6
C2/m      22    14.37      15.3
C2/m      22    14.37      15.3
Cm        22    14.39      15.5

The lowest of them:
Cmcm; a 6.989, b 11.448, c 7.151, α 90.0, β 90.0, γ 90.0
Ca 4c 0.500 0.936 0.750
Sc 4c 0.500 0.752 0.250
Sc 4c 0.500 0.618 0.750
F 8g 0.796 0.004 0.750
F 8f 0.500 0.884 0.436
F 8f 0.500 0.646 0.027
F 8g 0.703 0.756 0.750
Ca has 8 F at 2.21–2.50 Å; Sc has 6 F at 1.93–2.12 Å.

The lowest states of the two searches for CaCr2F8, in the potential:
group  atoms  Å³/atom  meV/atom
Pnma      44    13.29       0.0
Cmcm      22    11.67       0.6
Cmcm      22    11.67       0.6
P-1       22    13.40       4.3
P-1       22    13.40       4.3
I-42m     11    11.77       5.3
I-42m     11    11.77       5.3
P-1       44    13.57       5.3
P21/m     22    13.92       8.1
P1        22    13.92       8.1
P-1       22    13.82       8.5
P-1       22    13.12       9.3

The lowest of them:
Pnma; a 5.412, b 7.217, c 14.973, α 90.0, β 90.0, γ 90.0
Ca 4c 0.641 0.750 0.518
Cr 8d 0.856 0.498 0.332
F 8d 0.436 0.440 0.734
F 4c 0.824 0.250 0.291
F 8d 0.648 0.042 0.432
F 8d 0.128 0.057 0.402
F 4c 0.865 0.750 0.378
Ca has 7 F at 2.22–2.47 Å; Cr has 6 F at 1.85–1.95 Å.

The lowest states of the two searches for Ca3ScCrF12, in the potential:
group  atoms  Å³/atom  meV/atom
P1        17    12.80       0.0
P1        17    12.80       0.0
C2        34    13.46       1.0
P1        17    13.33       1.8
P1        17    13.33       1.8
P1        34    12.64       1.8
P-1       34    12.84       2.3
P1        17    13.34       2.6
P1        17    13.34       2.6
P1        17    12.52       3.7
P1        17    12.52       3.7
Cm        17    13.36       4.6

The lowest of them:
P1; a 5.321, b 5.750, c 7.757, α 99.2, β 92.6, γ 110.9
Ca 0.590 0.461 0.598
Ca 0.014 0.419 0.968
Ca 0.751 0.964 0.254
Sc 0.333 0.003 0.886
Cr 0.168 0.716 0.428
F 0.670 0.187 0.764
F 0.410 0.048 0.415
F 0.948 0.709 0.825
F 0.628 0.216 0.087
F 0.425 0.588 0.337
F 0.994 0.694 0.205
F 0.345 0.737 0.655
F 0.929 0.380 0.438
F 0.245 0.263 0.770
F 0.904 0.840 0.512
F 0.427 0.745 0.004
F 0.101 0.111 0.069
Ca has 7 or 8 F at 2.23–2.49 Å; Sc has 7 F at 2.04–2.18 Å; Cr has 6 F at 1.88–1.92 Å.

The lowest states of the two searches for Ca2ScF7, in the potential:
group  atoms  Å³/atom  meV/atom
P-1       40    12.26       0.0
P1        20    12.30       2.4
P1        20    12.30       2.4
Cmc21     20    11.85       6.9
Cmc21     20    11.85       6.9
P1        20    12.24      10.2
P1        20    12.24      10.2
P1        40    11.90      12.6
P-1       20    12.14      12.9
P-1       20    12.14      12.9
Cc        20    11.91      13.5
Cc        20    11.91      13.5

The lowest of them:
P-1; a 5.193, b 5.582, c 17.053, α 97.1, β 90.5, γ 90.5
Ca 2i 0.510 0.160 0.750
Ca 2i 0.000 0.661 0.752
Ca 2i 0.516 0.797 0.906
Ca 2i 0.989 0.177 0.596
Sc 2i 0.540 0.674 0.589
Sc 2i 0.973 0.300 0.913
F 2i 0.792 0.895 0.670
F 2i 0.827 0.994 0.837
F 2i 0.738 0.122 0.982
F 2i 0.807 0.835 0.523
F 2i 0.709 0.450 0.838
F 2i 0.688 0.438 0.667
F 2i 0.102 0.265 0.734
F 2i 0.410 0.779 0.765
F 2i 0.300 0.131 0.878
F 2i 0.363 0.993 0.619
F 2i 0.799 0.604 0.985
F 2i 0.664 0.358 0.519
F 2i 0.200 0.541 0.623
F 2i 0.160 0.581 0.874
Ca has 8 F at 2.22–2.50 Å; Sc has 7 F at 2.01–2.17 Å.

The lowest states of the two searches for CaCrF5, in the potential:
group   atoms  Å³/atom  meV/atom
P4/mmm     14    11.96       0.0
C2/c       14    13.97       2.2
C2/c       14    13.97       2.2
P21/c      28    13.71       4.2
P21/c      28    13.71       4.2
C2/c       14    13.75       4.5
C2/c       14    13.75       4.5
Cm         28    13.76       8.5
Cm         28    13.76       8.5
P-1        42    14.07      10.3
P-1        42    14.08      10.3
P-1        21    14.22      15.8

The lowest of them:
P4/mmm; a 6.605, b 6.605, c 3.839, α 90.0, β 90.0, γ 90.0
Ca 2e 0.000 0.500 0.500
Cr 1a 0.000 0.000 0.000
Cr 1d 0.500 0.500 0.500
F 1b 0.000 0.000 0.500
F 4l 0.710 0.000 0.000
F 4k 0.300 0.300 0.500
F 1c 0.500 0.500 0.000
Ca has 8 F at 2.37–2.38 Å; Cr has 6 F at 1.87–1.92 Å.

The lowest states of the two searches for Ca3Sc2Cr2S4F18, in the potential:
group  atoms  Å³/atom  meV/atom
P1        58    14.84       0.0
P1        58    15.27       0.3
P1        58    15.39       0.6
P1        58    15.19       0.7
P1        58    15.63       0.7
P1        58    15.40       1.5
P1        58    15.54      20.1
P1        58    15.60      20.4
P1        58    15.52      23.7
P1        58    15.89      25.9
P1        58    14.75      26.3
P1        58    15.70      29.7

The lowest of them:
P1; a 5.218, b 9.959, c 17.346, α 101.8, β 98.3, γ 97.8
Ca 0.503 0.622 0.053
Ca 0.144 0.218 0.263
Ca 0.400 0.600 0.699
Ca 0.301 0.194 0.937
Ca 0.110 0.716 0.239
Ca 0.594 0.073 0.760
Sc 0.933 0.382 0.094
Sc 0.442 0.861 0.929
Sc 0.109 0.925 0.083
Sc 0.673 0.478 0.880
Cr 0.992 0.795 0.771
Cr 0.605 0.459 0.242
Cr 0.090 0.296 0.735
Cr 0.618 0.974 0.226
S 0.024 0.393 0.439
S 0.579 0.344 0.560
S 0.794 0.250 0.478
S 0.384 0.482 0.516
S 0.116 0.889 0.434
S 0.671 0.838 0.554
S 0.837 0.747 0.462
S 0.427 0.974 0.526
F 0.812 0.320 0.197
F 0.434 0.605 0.276
F 0.510 0.364 0.318
F 0.773 0.651 0.804
F 0.063 0.909 0.878
F 0.668 0.841 0.731
F 0.275 0.349 0.175
F 0.860 0.490 0.995
F 0.019 0.229 0.020
F 0.609 0.680 0.937
F 0.335 0.017 0.015
F 0.890 0.027 0.165
F 0.565 0.309 0.050
F 0.358 0.445 0.942
F 0.307 0.733 0.816
F 0.553 0.018 0.882
F 0.194 0.933 0.738
F 0.922 0.559 0.301
F 0.800 0.846 0.263
F 0.376 0.079 0.175
F 0.343 0.937 0.281
F 0.339 0.196 0.700
F 0.878 0.413 0.793
F 0.815 0.163 0.675
F 0.415 0.830 0.138
F 0.786 0.929 0.008
F 0.212 0.763 0.995
F 0.052 0.189 0.817
F 0.198 0.560 0.123
F 0.727 0.540 0.156
F 0.905 0.765 0.111
F 0.998 0.667 0.676
F 0.372 0.455 0.792
F 0.601 0.271 0.866
F 0.120 0.399 0.657
F 0.802 0.123 0.306
Ca has 6 to 8 S/F at 2.20–3.14 Å (uncounted ones from 2.84); Sc has 6 or 7 F at 1.92–2.22 Å; Cr has 6 F at 1.84–1.99 Å; S–S contacts of 2.03–2.11 Å.

The lowest states of the two searches for Ca3Sc2Cr2S2F18, in the potential:
group  atoms  Å³/atom  meV/atom
P1        54    14.22       0.0
P1        54    14.36       5.0
P1        54    14.53       7.5
P1        54    14.49       7.7
P1        54    14.84       8.0
P1        54    14.77       8.4
P1        54    13.34      10.8
P1        54    13.49      11.9
P1        54    13.60      13.4
P1        54    13.66      13.4
P1        54    13.77      14.5
P1        54    13.53      14.6

The lowest of them:
P1; a 7.658, b 9.455, c 11.809, α 111.4, β 102.7, γ 93.1
Ca 0.320 0.501 0.093
Ca 0.488 0.027 0.403
Ca 0.741 0.780 0.780
Ca 0.298 0.856 0.622
Ca 0.825 0.558 0.131
Ca 0.946 0.039 0.642
Sc 0.490 0.161 0.909
Sc 0.063 0.858 0.088
Sc 0.207 0.614 0.815
Sc 0.580 0.854 0.062
Cr 0.645 0.714 0.431
Cr 0.768 0.365 0.767
Cr 0.429 0.471 0.550
Cr 0.008 0.178 0.972
S 0.179 0.495 0.399
S 0.985 0.414 0.458
S 0.782 0.277 0.305
S 0.971 0.177 0.397
F 0.259 0.229 0.985
F 0.490 0.028 0.008
F 0.481 0.853 0.501
F 0.571 0.372 0.059
F 0.586 0.997 0.232
F 0.004 0.728 0.888
F 0.938 0.256 0.837
F 0.796 0.605 0.333
F 0.795 0.521 0.924
F 0.556 0.969 0.780
F 0.228 0.956 0.256
F 0.955 0.990 0.829
F 0.737 0.900 0.425
F 0.639 0.485 0.685
F 0.571 0.269 0.800
F 0.119 0.960 0.517
F 0.279 0.458 0.656
F 0.266 0.474 0.898
F 0.299 0.802 0.024
F 0.098 0.657 0.111
F 0.450 0.648 0.289
F 0.474 0.684 0.637
F 0.145 0.728 0.703
F 0.042 0.380 0.099
F 0.858 0.827 0.168
F 0.789 0.887 0.989
F 0.083 0.075 0.081
F 0.767 0.171 0.980
F 0.969 0.451 0.728
F 0.479 0.712 0.868
F 0.729 0.187 0.611
F 0.410 0.259 0.471
F 0.560 0.660 0.092
F 0.809 0.789 0.596
F 0.576 0.523 0.453
F 0.255 0.077 0.764
Ca has 6 to 8 F at 2.16–2.61 Å; Sc has 6 or 7 F at 1.94–2.30 Å (uncounted ones from 2.38); Cr has 6 S/F at 1.86–2.40 Å; S–S contacts of 2.01–2.10 Å.
